# A search for the first reaction for S3: TlPd2Cl5

Its self-consistent runs, the preliminary ones and those for corrections included. Energies and band edges depend on the cutoff and k-points, and different programs and functionals share no zero
| Program | Functional | Cutoff (eV) | Cell | Å³/atom | k-points | Energy (eV) | Pressure (GPa) | Largest force (eV/Å) |
| --- | --- | --- | --- | --- | --- | --- | --- | --- |
| VASP | r2scan+rvv10 (spin) | 500 | Pd2Cl4 | 23.257 | 14 | −69.23004 |  | 0.0046 |
| VASP | r2scan+rvv10 | 600 | Pd2Cl4 | 21.706 | 14 | −69.29580 | −0.017 | 0.0032 |
| VASP | r2scan+rvv10 | 600 | Pd2Cl4 | 21.706 | 64 | −69.29589 | 0.092 | 0.0048 |
| VASP | r2scan+rvv10 | 600 | Pd2Cl4 | 21.706 | 52 | −69.29586 | 0.091 | 0.0048 |
| VASP | r2scan+rvv10 (spin) | 500 | Tl1Pd1Cl3 | 23.754 | 8 | −95.52814 |  | 0.0000 |
| VASP | r2scan+rvv10 | 600 | Tl1Pd1Cl3 | 23.282 | 8 | −95.55498 | 0.111 | 0.0000 |
| VASP | r2scan+rvv10 (spin) | 500 | Tl1Pd1Cl3 | 23.282 | 10 | −95.50391 |  | 0.0000 |
| VASP | r2scan+rvv10 | 500 | Tl1Pd1Cl3 | 23.282 | 10 | −95.50262 |  | 0.0000 |
| VASP | r2scan+rvv10 | 600 | Tl1Pd1Cl3 | 23.282 | 28 | −95.51882 | 0.284 | 0.0000 |
| VASP | r2scan+rvv10 (spin) | 500 | Mg4O8 | 9.434 | 8 | −85.56784 |  | 0.1088 |
| VASP | r2scan+rvv10 | 600 | Mg4O8 | 9.289 | 6 | −85.58660 | 0.085 | 0.0065 |
| VASP | r2scan+rvv10 | 600 | Mg4O8 | 9.289 | 22 | −85.58614 | 0.089 | 0.0067 |
| VASP | r2scan+rvv10 (spin) | 500 | Mg1O1 | 9.263 | 16 | −15.89598 |  | 0.0000 |
| VASP | r2scan+rvv10 | 600 | Mg1O1 | 9.173 | 16 | −15.89379 | 0.041 | 0.0000 |
| VASP | r2scan+rvv10 | 600 | Mg1O1 | 9.173 | 47 | −15.89402 | 0.042 | 0.0000 |
| VASP | r2scan+rvv10 (spin) | 500 | Mg12O12 | 9.341 | 7 | −189.66485 |  | 0.0317 |
| VASP | r2scan+rvv10 | 600 | Mg12O12 | 9.227 | 6 | −189.64492 | 0.024 | 0.0032 |
| VASP | r2scan+rvv10 | 600 | Mg12O12 | 9.227 | 14 | −189.64770 | 0.016 | 0.0028 |
| VASP | r2scan+rvv10 (spin) | 500 | Mg8O8 | 9.372 | 8 | −126.07959 |  | 0.0653 |
| VASP | r2scan+rvv10 | 600 | Mg8O8 | 9.251 | 8 | −126.07333 | 0.035 | 0.0068 |
| VASP | r2scan+rvv10 | 600 | Mg8O8 | 9.251 | 21 | −126.07379 | 0.041 | 0.0067 |
| VASP | r2scan+rvv10 (spin) | 500 | Mg1Cl2 | 23.414 | 10 | −22.14087 |  | 0.0087 |
| VASP | r2scan+rvv10 | 600 | Mg1Cl2 | 22.031 | 8 | −22.15665 | −0.005 | 0.0004 |
| VASP | r2scan+rvv10 | 600 | Mg1Cl2 | 22.031 | 40 | −22.15685 | 0.071 | 0.0010 |
| VASP | r2scan+rvv10 (spin) | 500 | Mg6O8Pd1 | 9.983 | 4 | −130.03171 |  | 0.0194 |
| VASP | r2scan+rvv10 | 600 | Mg6O8Pd1 | 9.849 | 4 | −130.04616 | 0.029 | 0.0001 |
| VASP | r2scan+rvv10 | 600 | Mg6O8Pd1 | 9.849 | 10 | −130.04802 | 0.039 | 0.0013 |
| VASP | r2scan+rvv10 (spin) | 500 | Tl16Pd12Cl40 | 27.310 | 3 | −1389.15850 |  | 0.1793 |
| VASP | r2scan+rvv10 | 600 | Tl16Pd12Cl40 | 25.512 | 2 | −1390.01121 | 0.010 | 0.0052 |
| VASP | r2scan+rvv10 | 600 | Tl16Pd12Cl40 | 25.512 | 6 | −1390.00378 | 0.063 | 0.0075 |
